# A limited search of collinear orders for S107: NaFeCuO2

Its self-consistent runs, the preliminary ones and those for corrections included. Energies and band edges depend on the program, functional, cutoff and k-points
| Program | Functional | Cutoff (eV) | Cell | Å³/atom | k-points | Energy (eV) | Pressure (GPa) | Largest force (eV/Å) |
| --- | --- | --- | --- | --- | --- | --- | --- | --- |
| Our DFT code | r2scan+rvv10 (spin) | 420 | Na12Cu12Fe12O24 | 11.662 | 14 | −164890.53361 | 0.074 | 0.3281 |
| Our DFT code | r2scan+rvv10 (spin) | 420 | Na12Cu12Fe12O24 | 11.662 | 14 | −164890.50198 | 0.215 | 0.1173 |
| Our DFT code | r2scan+rvv10 (spin) | 420 | Na12Cu12Fe12O24 | 11.662 | 14 | −164890.53882 | −0.185 | 0.3939 |
| Our DFT code | r2scan+rvv10 (spin) | 420 | Na12Cu12Fe12O24 | 11.662 | 14 | −164890.54967 | −0.230 | 0.3463 |
| Our DFT code | r2scan+rvv10 (spin) | 420 | Na12Cu12Fe12O24 | 11.662 | 14 | −164890.55175 | −0.220 | 0.3566 |
| Our DFT code | r2scan+rvv10 (spin) | 420 | Na12Cu12Fe12O24 | 11.662 | 14 | −164890.54737 | −0.209 | 0.3540 |
| Our DFT code | r2scan+rvv10 (spin) | 420 | Na12Cu12Fe12O24 | 11.662 | 14 | −164890.50920 | −0.079 | 0.3618 |
| Our DFT code | r2scan+rvv10 (spin) | 420 | Na12Cu12Fe12O24 | 11.662 | 14 | −164890.58498 | −0.125 | 0.3533 |
| Our DFT code | r2scan+rvv10 (spin) | 420 | Na12Cu12Fe12O24 | 11.662 | 14 | −164890.53634 | −0.108 | 0.3630 |
| Our DFT code | r2scan+rvv10 (spin) | 420 | Na12Cu12Fe12O24 | 11.662 | 14 | −164890.55565 | −0.094 | 0.4373 |
| Our DFT code | r2scan+rvv10 (spin) | 500 | Na12Cu12Fe12O24 | 11.662 | 24 | −164890.76591 | 0.080 | 0.3466 |
| Our DFT code | r2scan+rvv10 (spin) | 500 | Na12Cu12Fe12O24 | 11.677 | 24 | −164890.86656 | 0.010 | 0.0093 |
| Our DFT code | r2scan+rvv10 (spin) | 500 | Na12Cu12Fe12O24 | 11.677 | 24 | −164890.86657 | 0.010 | 0.0093 |
